# Thermal expansion and heat capacity: LiInAgAuI6, polymorph F3

The nominal charges in LiInAgAuI6 are Li +1, In +3, Ag +1, Au +1 and I -1.

Thermal expansion and heat capacity of polymorph F3, from harmonic phonons in the learned potential
Polymorph F3 is an ensemble of orderings. The values are for ordering F3-1 (P1, 40 atoms) and ordering F3-32 (P1, 40 atoms), which stand for 73% and 25% of its weight at 300 K, each for itself and for any uncalculated orderings that are assigned to it. Its values are their averages with those weights, scaled to add up to one, at every temperature, and a spread is their weighted standard deviation. Each is a periodic ordering, so disorder within a crystal isn't included.
| At 300 K | Value | Error bar | The bar covers | Spread among orderings |
| --- | --- | --- | --- | --- |
| Volume expansion, first order (10⁻⁶/K) | 106.5 | ±20.6 | supercell, mesh and strain; the two theories (for some orderings); the overall force ratio to DFT (for some orderings) | 1.0 |
| Grüneisen parameter, αBV/Cv | 1.21 | ±0.23 | supercell, mesh and strain; the two theories (for some orderings); the overall force ratio to DFT (for some orderings) | 0.01 |
| Cp (J/(K mol of atoms)) | 25.21 | ±0.39 | supercell, mesh and strain; the expansion's bar | 0.03 |
| Vibrational entropy (J/(K mol of atoms)) | 52.23 | ±0.10 | supercell, mesh and strain; the overall force ratio to DFT (for some orderings) | 0.06 |
| Static bulk modulus (GPa) | 12.6 | ±0.1 | supercell, mesh and strain; the overall force ratio to DFT (for some orderings) | 0.0 |
| Cp (J/(g K)) | 0.212 | ±0.003 | supercell, mesh and strain; the expansion's bar | 0.000 |
| Debye temperature of the hot limit, from the mean square frequency (K) | 242 | not calculated | nothing | 0 |

Linear expansion of ordering F3-1 at 300 K, to first order (10⁻⁶/K)
| Run | Along a | Along b | Along c | Least principal value | Middle | Greatest |
| --- | --- | --- | --- | --- | --- | --- |
| Main | 30.2 | 53.5 | 28.2 | 18.9 | 26.2 | 60.8 |
| Repeated with other settings | 15.3 | 60.1 | 33.7 | 11.7 | 26.1 | 68.3 |

Against temperature
| T (K) | Volume expansion, first order (10⁻⁶/K) | Volume expansion, quasi-harmonic over volume (10⁻⁶/K) | Cp, first order (J/(g K)) | Bulk modulus, quasi-harmonic over volume (GPa) |
| --- | --- | --- | --- | --- |
| 100 | 95.5 | none | 0.172 | none |
| 200 | 104.1 | none | 0.202 | none |
| 300 | 106.5 | none | 0.212 | none |
| 400 | 107.4 | none | 0.218 | none |

Sources of the error bar on the first-order volume expansion of ordering F3-1, added in quadrature
| Source | Arithmetic | Change (10⁻⁶/K) |
| --- | --- | --- |
| supercell, mesh and strain | 106.06 − 105.87 | 0.19 |
| the two theories | (127.68 − 104.98) × 300/250 | 27.24 |
| the overall force ratio to DFT | 105.87 × (0.99²/0.99 − 1) | −1.06 |

Limits and warnings
Each error bar is the weighted mean of the orderings' own.
No bar covers anharmonicity beyond the quasi-harmonic level or the functional's error. The test against DFT enters only as overall ratios of the forces in a fixed cell, and strains nothing, so the potential's error can be far over these bars, most of all in the bulk modulus.
For ordering F3-32 the route over volume gave too little to compare with, so the expansion's bar lacks the two theories' difference, which may be its largest part.
In ordering F3-1 40% of the rms force at 300 K isn't harmonic, so its values at that temperature and above are rough.
In ordering F3-32 48% of the rms force at 300 K isn't harmonic, so its values at that temperature and above are rough.
For Ag in ordering F3-32 45% of the rms force isn't harmonic at 100 K, so that element's motion is rough from there.
No separate long-range electric term is added to the phonons, so the splitting of longitudinal from transverse optical modes is missing at Γ and rough near it.
Values above room temperature assume that the phase survives.

Wall time and hardware
The relaxation and the phonons at rest, under strain and at each volume, with their tests, in the learned potential, for ordering F3-1 (40 atoms in the cell): 23 s on one H100 and 20 CPU cores, both shared with up to five other calculations.
The relaxation and the phonons at rest, under strain and at each volume, with their tests, in the learned potential, for ordering F3-32 (40 atoms in the cell): 48 s on one H100 and 20 CPU cores, both shared with up to five other calculations.
